# Thermal expansion and heat capacity: AlAg10B5Se6S8, polymorph F2

The nominal charges in AlAg10B5Se6S8 are Al +3, Ag +1, B +3, Se -2 and S -2.

Thermal expansion and heat capacity of polymorph F2, from harmonic phonons in the learned potential
Polymorph F2 is an ensemble of orderings. The values are for ordering F2-1 (P1, 60 atoms) and ordering F2-37 (P1, 60 atoms), which stand for 94% and 6% of its weight at 300 K, each for itself and for any uncalculated orderings that are assigned to it. Its values are their averages with those weights, scaled to add up to one, at every temperature, and a spread is their weighted standard deviation. Each is a periodic ordering, so disorder within a crystal isn't included.
| At 300 K | Value | Error bar | The bar covers | Spread among orderings |
| --- | --- | --- | --- | --- |
| Volume expansion, first order (10⁻⁶/K) | 37.5 | ±13.7 | supercell, mesh and strain; the two theories | 0.2 |
| Volume expansion, quasi-harmonic over volume (10⁻⁶/K) | 47.6 | ±13.0 | the two theories; the fit's range | 1.0 |
| Grüneisen parameter, αBV/Cv | 0.78 | ±0.29 | supercell, mesh and strain; the two theories | 0.00 |
| Cp (J/(K mol of atoms)) | 21.46 | ±0.18 | supercell, mesh and strain; the expansion's bar | 0.01 |
| Vibrational entropy (J/(K mol of atoms)) | 34.73 | ±0.01 | supercell, mesh and strain | 0.00 |
| Static bulk modulus (GPa) | 37.6 | ±0.1 | supercell, mesh and strain | 0.0 |
| Bulk modulus, quasi-harmonic over volume (GPa) | 35.8 | ±3.0 | the fit's range | 0.3 |
| Cp (J/(g K)) | 0.341 | ±0.003 | supercell, mesh and strain; the expansion's bar | 0.000 |
| Debye temperature of the hot limit, from the mean square frequency (K) | 641 | not calculated | nothing | 0 |

Linear expansion of ordering F2-1 at 300 K, to first order (10⁻⁶/K)
| Run | Along a | Along b | Along c | Least principal value | Middle | Greatest |
| --- | --- | --- | --- | --- | --- | --- |
| Main | 1.2 | 9.5 | 19.9 | −0.2 | 10.8 | 26.9 |
| Repeated with other settings | 8.6 | 9.8 | 18.6 | 4.8 | 9.6 | 32.5 |

Against temperature
| T (K) | Volume expansion, first order (10⁻⁶/K) | Volume expansion, quasi-harmonic over volume (10⁻⁶/K) | Cp, first order (J/(g K)) | Bulk modulus, quasi-harmonic over volume (GPa) |
| --- | --- | --- | --- | --- |
| 100 | 29.5 | 38.8 | 0.224 | 37.0 |
| 200 | 35.4 | 45.2 | 0.303 | 36.4 |
| 300 | 37.5 | 47.6 | 0.341 | 35.8 |
| 400 | 38.5 | none | 0.362 | none |
| 600 | 39.4 | none | 0.383 | none |
| 900 | 39.9 | none | 0.397 | none |

Sources of the error bar on the first-order volume expansion of ordering F2-1, added in quadrature
| Source | Arithmetic | Change (10⁻⁶/K) |
| --- | --- | --- |
| supercell, mesh and strain | 46.95 − 37.47 | 9.48 |
| the two theories | 47.81 − 37.47 | 10.34 |

Limits and warnings
Each error bar is the weighted mean of the orderings' own.
No bar covers anharmonicity beyond the quasi-harmonic level or the functional's error.
In ordering F2-1 67% of the rms force at 600 K isn't harmonic, so its values at that temperature and above are rough.
For Ag in ordering F2-1 59% of the rms force isn't harmonic at 300 K, so that element's motion is rough from there.
In ordering F2-37 75% of the rms force at 600 K isn't harmonic, so its values at that temperature and above are rough.
For Ag in ordering F2-37 55% of the rms force isn't harmonic at 300 K, so that element's motion is rough from there.
No separate long-range electric term is added to the phonons, so the splitting of longitudinal from transverse optical modes is missing at Γ and rough near it.
Values above room temperature assume that the phase survives.

Wall time and hardware
The relaxation and the phonons at rest, under strain and at each volume, with their tests, in the learned potential, for ordering F2-1 (60 atoms in the cell): 144 s on one H100 and 20 CPU cores, both shared with up to five other calculations.
The relaxation and the phonons at rest, under strain and at each volume, with their tests, in the learned potential, for ordering F2-37 (60 atoms in the cell): 167 s on one H100 and 20 CPU cores, both shared with up to five other calculations.
